# The study of a defect in HSE06 for F1-1: Mg5Sn4O2F14

Its self-consistent runs, the preliminary ones and those for corrections included. Energies and band edges depend on the cutoff and k-points, and different programs and functionals share no zero. A gap that is reported also takes in k-points off these meshes
| Program | Functional | Cutoff (eV) | Cell | Å³/atom | k-points | Energy (eV) | Band edges on its mesh (eV) | Pressure (GPa) | Largest force (eV/Å) |
| --- | --- | --- | --- | --- | --- | --- | --- | --- | --- |
| Our DFT code | r2scan+rvv10 | 500 | Mg10Sn8O4F28 | 13.688 | 10 | −92550.52662 | 6.0588 8.4725 | 0.251 | 0.1080 |
| Our DFT code | r2scan+rvv10 | 500 | Mg10Sn8O4F28 | 13.761 | 10 | −92550.53929 | 5.9992 8.3716 | 0.011 | 0.0086 |
| Our DFT code | r2scan+rvv10 | 500 | Mg10Sn8O4F28 | 13.761 | 36 | −92550.53942 | 6.0020 8.3715 | 0.011 | 0.0087 |
| Our DFT code | r2scan (the frozen core as stored) | 500 | Mg10Sn8O4F28 | 13.761 | 10 | −92580.94638 | 6.0191 8.4150 | 1.008 | 0.0228 |
| Our DFT code | r2scan (the frozen core as stored) | 500 | Mg10Sn8O4F28 | 13.761 | 36 | −92580.94650 | 6.0217 8.4150 | 1.008 | 0.0228 |
| Our DFT code | r2scan (the frozen core as stored) | 500 | Mg10Sn8O4F28 | 13.761 | 36 | −92580.94650 | 6.0217 8.4150 |  |  |
| Our DFT code | hse06 (the frozen core as stored) | 500 | Mg10Sn8O4F28 | 13.761 | 4 | −92418.40143 | 5.7290 8.6117 |  |  |
| Our DFT code | r2scan (the frozen core as stored) | 500 | Mg10Sn8O4F28 | 13.761 | 20 | −92580.94650 | 6.0217 8.4166 | 1.008 | 0.0228 |
| VASP | r2scan | 420 | Mg10Sn8O4F28 | 13.761 | 20 | −502.98287 |  | −3.689 | 0.1834 |
| VASP | r2scan+rvv10 | 420 | Mg10Sn8O4F28 | 13.761 | 20 | −490.92889 |  | −4.650 | 0.2035 |
| Our DFT code | r2scan | 500 | Mg10Sn8O4F28 | 13.761 | 10 | −92580.95318 | 6.0203 8.4140 | 1.005 | 0.0254 |
| Our DFT code | r2scan | 500 | Mg10Sn8O4F28 | 13.761 | 36 | −92580.95331 | 6.0230 8.4140 | 1.005 | 0.0254 |
| Our DFT code | r2scan | 500 | Mg10Sn8O4F28 | 13.761 | 10 | −92580.95318 | 6.0203 8.4140 |  |  |
| Our DFT code | r2scan | 500 | Mg10Sn8O4F28 | 13.761 | 13 | −92580.95340 | 6.0203 8.4163 |  |  |

Its other runs
| Program | Run | Functional | Cutoff or basis | Atoms | k-mesh | Charge | Energy (eV) | Levels round the gap (eV) |
| --- | --- | --- | --- | --- | --- | --- | --- | --- |
| VASP | supercell | pbesol | 420 eV | 100 | one point |  | −537.96873 | 1.872 2.091 4.676 5.044 |
| VASP | supercell | pbesol | 420 eV | 101 | one point | -1 | −539.74452 | 2.097 2.264 4.939 5.151 |
| VASP | supercell | pbesol | 420 eV | 101 | one point | -1 | −539.72484 | 2.132 2.281 4.936 5.120 |
| VASP | supercell | pbesol | 420 eV | 101 | one point | +1 | −545.55159 | 1.714 1.984 3.852 4.782 |
| VASP | supercell | pbesol | 420 eV | 101 | one point | +1 | −545.68256 | 1.849 2.069 4.257 4.488 |
| VASP | supercell | pbesol | 420 eV | 101 | one point | +1 | −545.68723 | 1.838 2.133 4.343 4.463 |
| VASP | supercell | pbesol | 420 eV | 101 | one point | +1 | −543.91417 | 1.812 2.012 3.615 4.523 |
| VASP | supercell | pbesol | 420 eV | 101 | one point | +1 | −545.66874 | 1.846 2.066 4.250 4.503 |
| VASP | supercell | pbesol | 420 eV | 101 | one point |  | −542.00932 | 2.011 2.182 4.891 5.125; 1.989 2.050 2.279 4.904 |
| VASP | supercell | pbesol | 420 eV | 101 | one point |  | −542.12871 | 2.144 2.782 4.449 4.995; 1.939 2.156 3.288 4.450 |
| VASP | supercell | r2scan+rvv10 | 420 eV | 100 | one point |  | −981.91580 | 2.535 2.846 5.333 6.040 |
| VASP | supercell | r2scan+rvv10 | 420 eV | 101 | one point | -1 | −983.98564 | 2.905 2.974 5.858 6.259 |
| VASP | supercell | r2scan+rvv10 | 420 eV | 101 | one point | +1 | −991.58741 | 2.503 2.739 5.334 5.463 |
| VASP | supercell | r2scan+rvv10 | 420 eV | 101 | one point |  | −987.16241 | 2.836 3.255 5.306 6.003; 2.623 2.858 4.261 5.306 |
